# A search for the first reaction for F1-1: Mg5Zn8Sn5O4F28

Its self-consistent runs, the preliminary ones and those for corrections included. Energies and band edges depend on the cutoff and k-points, and different programs and functionals share no zero
| Program | Functional | Cutoff (eV) | Cell | Å³/atom | k-points | Energy (eV) | Pressure (GPa) | Largest force (eV/Å) |
| --- | --- | --- | --- | --- | --- | --- | --- | --- |
| VASP | r2scan+rvv10 (spin) | 500 | Mg2F4 | 10.788 | 20 | −42.61829 |  | 0.0567 |
| VASP | r2scan+rvv10 | 600 | Mg2F4 | 10.663 | 16 | −42.62235 | −0.072 | 0.0026 |
| VASP | r2scan+rvv10 | 600 | Mg2F4 | 10.663 | 63 | −42.62247 | −0.071 | 0.0030 |
| VASP | r2scan+rvv10 (spin) | 500 | Sn8F16 | 18.086 | 6 | −297.78426 |  | 0.1090 |
| VASP | r2scan+rvv10 | 600 | Sn8F16 | 16.644 | 6 | −297.94433 | 0.050 | 0.0166 |
| VASP | r2scan+rvv10 | 600 | Sn8F16 | 16.644 | 20 | −297.94736 | 0.072 | 0.0182 |
| VASP | r2scan+rvv10 (spin) | 500 | Zn2F4 | 11.515 | 15 | −43.90478 |  | 0.0088 |
| VASP | r2scan+rvv10 | 600 | Zn2F4 | 11.451 | 12 | −43.88317 | −0.113 | 0.0015 |
| VASP | r2scan+rvv10 | 600 | Zn2F4 | 11.451 | 42 | −43.88317 | −0.083 | 0.0017 |
| VASP | r2scan+rvv10 (spin) | 500 | Sn2O4 | 12.091 | 15 | −83.33456 |  | 0.0493 |
| VASP | r2scan+rvv10 | 600 | Sn2O4 | 12.022 | 12 | −83.33614 | −0.017 | 0.0026 |
| VASP | r2scan+rvv10 | 600 | Sn2O4 | 12.022 | 42 | −83.34061 | 0.068 | 0.0047 |
| VASP | r2scan+rvv10 (spin) | 500 | Mg4O8 | 9.434 | 8 | −85.56784 |  | 0.1088 |
| VASP | r2scan+rvv10 | 600 | Mg4O8 | 9.289 | 6 | −85.58660 | 0.085 | 0.0065 |
| VASP | r2scan+rvv10 | 600 | Mg4O8 | 9.289 | 22 | −85.58614 | 0.089 | 0.0067 |
| VASP | r2scan+rvv10 (spin) | 500 | Mg1O1 | 9.263 | 16 | −15.89598 |  | 0.0000 |
| VASP | r2scan+rvv10 | 600 | Mg1O1 | 9.173 | 16 | −15.89379 | 0.041 | 0.0000 |
| VASP | r2scan+rvv10 | 600 | Mg1O1 | 9.173 | 47 | −15.89402 | 0.042 | 0.0000 |
| VASP | r2scan+rvv10 (spin) | 500 | Mg12O12 | 9.341 | 7 | −189.66485 |  | 0.0317 |
| VASP | r2scan+rvv10 | 600 | Mg12O12 | 9.227 | 6 | −189.64492 | 0.024 | 0.0032 |
| VASP | r2scan+rvv10 | 600 | Mg12O12 | 9.227 | 14 | −189.64770 | 0.016 | 0.0028 |
| VASP | r2scan+rvv10 (spin) | 500 | Mg8O8 | 9.372 | 8 | −126.07959 |  | 0.0653 |
| VASP | r2scan+rvv10 | 600 | Mg8O8 | 9.251 | 8 | −126.07333 | 0.035 | 0.0068 |
| VASP | r2scan+rvv10 | 600 | Mg8O8 | 9.251 | 21 | −126.07379 | 0.041 | 0.0067 |
| VASP | r2scan+rvv10 (spin) | 500 | Zn2O2 | 11.788 | 21 | −35.15906 |  | 0.0176 |
| VASP | r2scan+rvv10 | 600 | Zn2O2 | 11.757 | 10 | −35.15202 | −0.087 | 0.0009 |
| VASP | r2scan+rvv10 | 600 | Zn2O2 | 11.757 | 48 | −35.15797 | −0.015 | 0.0007 |
| VASP | r2scan+rvv10 (spin) | 500 | Mg2F4 | 10.794 | 15 | −42.63151 |  | 0.0286 |
| VASP | r2scan+rvv10 | 600 | Mg2F4 | 10.663 | 12 | −42.62252 | −0.068 | 0.0003 |
| VASP | r2scan+rvv10 | 600 | Mg2F4 | 10.663 | 42 | −42.62253 | −0.066 | 0.0005 |
| VASP | r2scan+rvv10 (spin) | 500 | Sn12O24 | 12.013 | 6 | −499.65001 |  | 0.0407 |
| VASP | r2scan+rvv10 | 600 | Sn12O24 | 11.934 | 6 | −499.66321 | 0.078 | 0.0116 |
| VASP | r2scan+rvv10 | 600 | Sn12O24 | 11.934 | 18 | −499.67825 | 0.048 | 0.0098 |
| VASP | r2scan+rvv10 (spin) | 500 | Mg2Zn2F8 | 11.004 | 12 | −86.47923 |  | 0.0660 |
| VASP | r2scan+rvv10 | 600 | Mg2Zn2F8 | 10.881 | 12 | −86.44338 | −0.093 | 0.0023 |
| VASP | r2scan+rvv10 | 600 | Mg2Zn2F8 | 10.881 | 39 | −86.44448 | −0.053 | 0.0039 |
